# A search under pressure: Ba12Zr2Ti2Si3Ge3Pb2O36

DFT here is VASP in r²SCAN+rVV10.

BaGeO3 at 20 GPa, as DFT relaxed it:
R-3m; a 5.421, b 5.421, c 26.796, α 90.0, β 90.0, γ 120.0
Ba 6c 0.000 0.000 0.214
Ba 6c 0.333 0.667 0.038
Ge 6c 0.000 0.000 0.092
Ge 3a 0.000 0.000 0.000
Ge 3b 0.333 0.667 0.167
O 18h 0.005 0.503 0.206
O 18h 0.306 0.153 0.044
Ba has 12 O at 2.63–2.85 Å; Ge has 6 O at 1.84–1.93 Å.

VASP's OSZICAR for BaGeO3 at 20 GPa, and the stress from its OUTCAR, to which the script adds a correction for the finite basis (the Pulay stress):
       N       E                     dE             d eps       ncg     rms          rms(c)
DAV:   1    -0.280602189538E+03   -0.28060E+03   -0.82245E+00  8024   0.492E+01    0.430E+00
DAV:   2    -0.280540948874E+03    0.61241E-01   -0.18471E+00  9512   0.270E+01    0.630E+00
DAV:   3    -0.280572626860E+03   -0.31678E-01   -0.37217E-01  9472   0.450E+00    0.463E+00
DAV:   4    -0.280571281221E+03    0.13456E-02   -0.19121E-02 10072   0.155E+00    0.395E+00
DAV:   5    -0.280569101089E+03    0.21801E-02   -0.27597E-02  8944   0.328E+00    0.137E+00
DAV:   6    -0.280570151385E+03   -0.10503E-02   -0.11134E-02  9120   0.618E-01    0.578E-01
DAV:   7    -0.280570096543E+03    0.54842E-04   -0.11451E-03 10408   0.295E-01    0.280E-01
DAV:   8    -0.280570034760E+03    0.61783E-04   -0.13834E-04  9512   0.106E-01    0.168E-01
DAV:   9    -0.280569942218E+03    0.92542E-04   -0.13939E-05  5816   0.921E-02    0.926E-02
DAV:  10    -0.280569926359E+03    0.15858E-04   -0.32539E-05  6008   0.878E-02    0.557E-02
DAV:  11    -0.280569932311E+03   -0.59520E-05   -0.13936E-05  4680   0.366E-02
   1 F= -.28056993E+03 E0= -.28056993E+03  d E =-.369961E-24
  in kB     196.44111   196.44111   196.41003     0.00000     0.00000    -0.00000
  external pressure =      196.43 kB  Pullay stress =        0.00 kB

Ba2ZrPbO6 at 20 GPa, as DFT relaxed it:
I4/m; a 5.733, b 5.733, c 8.253, α 90.0, β 90.0, γ 90.0
Ba 4d 0.000 0.500 0.250
Zr 2b 0.500 0.500 0.000
Pb 2a 0.000 0.000 0.000
O 4e 0.500 0.500 0.246
O 8h 0.787 0.706 0.000
Ba has 12 O at 2.67–3.13 Å; Zr has 6 O at 2.02–2.03 Å; Pb has 6 O at 2.08–2.10 Å.

VASP's OSZICAR for Ba2ZrPbO6 at 20 GPa, and the stress from its OUTCAR, to which the script adds a correction for the finite basis (the Pulay stress):
       N       E                     dE             d eps       ncg     rms          rms(c)
DAV:   1    -0.196695837949E+03   -0.19670E+03   -0.32126E+00 10608   0.172E+01    0.139E+00
DAV:   2    -0.196693290170E+03    0.25478E-02   -0.14974E-01 11816   0.314E+00    0.824E-01
DAV:   3    -0.196688173986E+03    0.51162E-02   -0.52382E-02 11472   0.168E+00    0.312E-01
DAV:   4    -0.196687571794E+03    0.60219E-03   -0.48688E-03 11600   0.742E-01    0.184E-01
DAV:   5    -0.196687188625E+03    0.38317E-03   -0.21112E-03 12360   0.389E-01    0.475E-02
DAV:   6    -0.196687171872E+03    0.16753E-04   -0.19994E-04 11600   0.126E-01    0.231E-02
DAV:   7    -0.196687154454E+03    0.17418E-04   -0.31180E-05  9000   0.477E-02    0.712E-03
DAV:   8    -0.196687154275E+03    0.17905E-06   -0.27091E-06  6648   0.253E-02
   1 F= -.19668715E+03 E0= -.19668715E+03  d E =-.479395E-30
  in kB     195.91178   195.91178   196.57096     0.00093     0.00000    -0.00000
  external pressure =      196.13 kB  Pullay stress =        0.00 kB

BaTiO3 at 20 GPa, as DFT relaxed it:
Pm-3m; a 3.867, b 3.867, c 3.867, α 90.0, β 90.0, γ 90.0
Ba 1b 0.500 0.500 0.500
Ti 1a 0.000 0.000 0.000
O 3d 0.500 0.000 0.000
Ba has 12 O at 2.73 Å; Ti has 6 O at 1.93 Å.

VASP's OSZICAR for BaTiO3 at 20 GPa, and the stress from its OUTCAR, to which the script adds a correction for the finite basis (the Pulay stress):
       N       E                     dE             d eps       ncg     rms          rms(c)
DAV:   1    -0.769420929896E+02   -0.76942E+02   -0.20053E+00  2880   0.145E+01    0.322E+00
DAV:   2    -0.767270406192E+02    0.21505E+00   -0.10136E+00  3152   0.120E+01    0.160E+00
DAV:   3    -0.766925556600E+02    0.34485E-01   -0.12304E-01  3408   0.412E+00    0.395E-01
DAV:   4    -0.766921938392E+02    0.36182E-03   -0.73891E-03  3104   0.800E-01    0.104E-01
DAV:   5    -0.766920095926E+02    0.18425E-03   -0.38892E-04  3136   0.263E-01    0.551E-02
DAV:   6    -0.766920113843E+02   -0.17917E-05   -0.10812E-04  3344   0.107E-01    0.171E-02
DAV:   7    -0.766920099410E+02    0.14433E-05   -0.11567E-05  3152   0.370E-02
   1 F= -.76692010E+02 E0= -.76692010E+02  d E =-.131969E-19
  in kB     192.74566   192.74566   192.74566     0.00000    -0.00000    -0.00000
  external pressure =      192.75 kB  Pullay stress =        0.00 kB

BaSiO3 at 20 GPa, as DFT relaxed it:
R-3m; a 5.334, b 5.334, c 19.368, α 90.0, β 90.0, γ 120.0
Ba 6c 0.000 0.000 0.787
Ba 3a 0.000 0.000 0.000
Si 6c 0.667 0.333 0.954
Si 3b 0.667 0.333 0.833
O 18h 0.813 0.187 0.892
O 9e 0.500 0.000 0.000
Ba has 12 O at 2.67–2.80 Å; Si has 6 O at 1.76–1.81 Å.

VASP's OSZICAR for BaSiO3 at 20 GPa, and the stress from its OUTCAR, to which the script adds a correction for the finite basis (the Pulay stress):
       N       E                     dE             d eps       ncg     rms          rms(c)
DAV:   1    -0.205088231145E+03   -0.20509E+03   -0.40993E+00  6616   0.157E+01    0.296E+00
DAV:   2    -0.205088272545E+03   -0.41400E-04   -0.20804E-01  7592   0.399E+00    0.258E+00
DAV:   3    -0.205094953336E+03   -0.66808E-02   -0.19074E-01  7384   0.285E+00    0.101E+00
DAV:   4    -0.205079466545E+03    0.15487E-01   -0.56298E-02  7368   0.189E+00    0.255E-01
DAV:   5    -0.205079589212E+03   -0.12267E-03   -0.94169E-03  7744   0.570E-01    0.103E-01
DAV:   6    -0.205079615741E+03   -0.26530E-04   -0.33150E-04  7416   0.137E-01    0.672E-02
DAV:   7    -0.205079607198E+03    0.85438E-05   -0.91498E-05  6936   0.718E-02    0.175E-02
DAV:   8    -0.205079611333E+03   -0.41348E-05   -0.49435E-06  4136   0.240E-02
   1 F= -.20507961E+03 E0= -.20507961E+03  d E =-.470574E-17
  in kB     197.48767   197.48767   196.77748    -0.00000    -0.00000    -0.00000
  external pressure =      197.25 kB  Pullay stress =        0.00 kB
